# A search for the easiest sulfiding for S12: CaTi2V4O15

Its self-consistent runs, the preliminary ones and those for corrections included. Energies and band edges depend on the cutoff and k-points, and different programs and functionals share no zero
| Program | Functional | Cutoff (eV) | Cell | Å³/atom | k-points | Energy (eV) | Pressure (GPa) | Largest force (eV/Å) |
| --- | --- | --- | --- | --- | --- | --- | --- | --- |
| VASP | r2scan+rvv10 (spin) | 500 | Ti4O8 | 10.222 | 16 | −146.40333 |  | 0.0331 |
| VASP | r2scan+rvv10 | 600 | Ti4O8 | 10.145 | 12 | −146.45188 | 0.024 | 0.0082 |
| VASP | r2scan+rvv10 | 600 | Ti4O8 | 10.145 | 39 | −146.45347 | 0.033 | 0.0082 |
| VASP | r2scan+rvv10 (spin) | 500 | V4O10 | 18.057 | 10 | −154.86700 |  | 1.0012 |
| VASP | r2scan+rvv10 | 600 | V4O10 | 12.313 | 6 | −155.91010 | −0.083 | 0.0280 |
| VASP | r2scan+rvv10 | 600 | V4O10 | 12.325 | 8 | −155.91147 | −0.019 | 0.0068 |
| VASP | r2scan+rvv10 | 600 | V4O10 | 12.325 | 33 | −155.91144 | 0.027 | 0.0085 |
| VASP | r2scan+rvv10 (spin) | 500 | Ca1V2O6 | 14.089 | 15 | −103.47917 |  | 0.5809 |
| VASP | r2scan+rvv10 | 600 | Ca1V2O6 | 13.457 | 12 | −103.55639 | −0.012 | 0.0044 |
| VASP | r2scan+rvv10 | 600 | Ca1V2O6 | 13.457 | 57 | −103.55599 | −0.039 | 0.0030 |
| VASP | r2scan+rvv10 (spin) | 500 | Ca4V4O14 | 13.231 | 14 | −257.90522 |  | 0.5147 |
| VASP | r2scan+rvv10 | 600 | Ca4V4O14 | 12.869 | 10 | −258.07545 | −0.146 | 0.0177 |
| VASP | r2scan+rvv10 | 600 | Ca4V4O14 | 12.869 | 42 | −258.07535 | −0.045 | 0.0197 |
| VASP | r2scan+rvv10 (spin) | 500 | Ti4V8O28 | 15.810 | 4 | −457.86078 |  | 0.3765 |
| VASP | r2scan+rvv10 | 600 | Ti4V8O28 | 15.529 | 4 | −458.15090 | 0.030 | 0.0053 |
| VASP | r2scan+rvv10 | 600 | Ti4V8O28 | 15.529 | 6 | −458.16133 | −0.124 | 0.0051 |
| VASP | r2scan+rvv10 (spin) | 500 | Ti2O4 | 10.403 | 15 | −73.14892 |  | 0.0108 |
| VASP | r2scan+rvv10 | 600 | Ti2O4 | 10.331 | 12 | −73.17050 | 0.100 | 0.0048 |
| VASP | r2scan+rvv10 | 600 | Ti2O4 | 10.331 | 42 | −73.17343 | 0.074 | 0.0068 |
| VASP | r2scan+rvv10 | 600 | S1H2 | 650.000 | 1 | −14.82476 | −0.001 | 0.0001 |
| VASP | r2scan+rvv10 | 600 | S1H2 | 650.000 | 1 | −14.82476 | −0.001 | 0.0002 |
| VASP | r2scan+rvv10 | 600 | O1H2 | 650.000 | 1 | −15.06426 | −0.002 | 0.0012 |
| VASP | r2scan+rvv10 (spin) | 500 | V2O4 | 9.779 | 15 | −70.80992 |  | 0.0001 |
| VASP | r2scan+rvv10 (spin) | 600 | V2O4 | 9.656 | 24 | −70.82915 | 0.282 | 0.0129 |
| VASP | r2scan+rvv10 | 500 | V2O4 | 9.656 | 36 | −70.33132 |  | 0.1466 |
| VASP | r2scan+rvv10 (spin) | 500 | V2O4 | 9.656 | 36 | −70.79242 |  | 0.0370 |
| VASP | r2scan+rvv10 (spin) | 500 | V2O4 | 9.656 | 36 | −70.51815 |  | 0.0458 |
| VASP | r2scan+rvv10 (spin) | 500 | V4O8 | 9.656 | 20 | −141.09201 |  | 0.5440 |
| VASP | r2scan+rvv10 (spin) | 500 | V4O8 | 9.656 | 28 | −141.24445 |  | 0.0790 |
| VASP | r2scan+rvv10 (spin) | 500 | V4O8 | 9.656 | 18 | −141.09711 |  | 0.5009 |
| VASP | r2scan+rvv10 (spin) | 500 | V2O4 | 9.656 | 36 | −70.79461 |  | 0.0437 |
| VASP | r2scan+rvv10 (spin) | 600 | V4O8 | 9.644 | 15 | −141.08275 | 0.145 | 0.0163 |
| VASP | r2scan+rvv10 (spin) | 600 | V2O4 | 9.656 | 90 | −70.82967 | 0.245 | 0.0396 |
| VASP | r2scan+rvv10 (spin) | 600 | V4O8 | 9.644 | 50 | −141.08182 | 0.222 | 0.0177 |
| VASP | r2scan+rvv10 (spin) | 600 | V4O8 | 9.704 | 15 | −141.38358 | 0.291 | 0.0305 |
| VASP | r2scan+rvv10 (spin) | 600 | V4O8 | 9.704 | 30 | −141.38592 | 0.296 | 0.0263 |
| VASP | r2scan+rvv10 (spin) | 500 | Ca2S2O8 | 12.693 | 12 | −114.36569 |  | 0.0660 |
| VASP | r2scan+rvv10 | 600 | Ca2S2O8 | 12.461 | 12 | −114.44794 | 0.018 | 0.0023 |
| VASP | r2scan+rvv10 | 600 | Ca2S2O8 | 12.461 | 32 | −114.44789 | −0.067 | 0.0021 |
| VASP | r2scan+rvv10 (spin) | 500 | V6O10 | 10.182 | 12 | −196.06986 |  | 0.2201 |
| VASP | r2scan+rvv10 (spin) | 600 | V6O10 | 10.033 | 21 | −196.24395 | 0.039 | 0.0093 |
| VASP | r2scan+rvv10 | 500 | V6O10 | 10.033 | 31 | −192.45358 |  | 0.8280 |
| VASP | r2scan+rvv10 (spin) | 500 | V6O10 | 10.033 | 31 | −196.14936 |  | 0.0194 |
| VASP | r2scan+rvv10 (spin) | 500 | V6O10 | 10.033 | 31 | −195.53273 |  | 0.4652 |
| VASP | r2scan+rvv10 (spin) | 500 | V6O10 | 10.033 | 31 | −195.33159 |  | 0.2620 |
| VASP | r2scan+rvv10 (spin) | 500 | V6O10 | 10.033 | 31 | −195.69933 |  | 0.7826 |
| VASP | r2scan+rvv10 (spin) | 500 | V12O20 | 10.033 | 31 | −391.61138 |  | 0.6935 |
| VASP | r2scan+rvv10 (spin) | 500 | V6O10 | 10.033 | 39 | −196.15120 |  | 0.0217 |
| VASP | r2scan+rvv10 (spin) | 500 | V12O20 | 10.033 | 18 | −391.33542 |  | 0.1553 |
| VASP | r2scan+rvv10 (spin) | 600 | V12O20 | 10.061 | 10 | −392.02490 | −0.011 | 0.0282 |
| VASP | r2scan+rvv10 (spin) | 600 | V12O20 | 10.061 | 82 | −392.02479 | 0.009 | 0.0296 |
| VASP | r2scan+rvv10 (spin) | 600 | V6O10 | 10.033 | 93 | −196.24256 | 0.086 | 0.0224 |
| VASP | r2scan+rvv10 (spin) | 500 | V4S16 | 23.352 | 6 | −200.86281 |  | 0.2053 |
| VASP | r2scan+rvv10 | 600 | V4S16 | 20.806 | 6 | −201.21305 | −0.031 | 0.0252 |
| VASP | r2scan+rvv10 | 600 | V4S16 | 20.773 | 6 | −201.21374 | 0.011 | 0.0074 |
| VASP | r2scan+rvv10 (spin) | 500 | V4S16 | 20.773 | 6 | −201.35181 |  | 0.9631 |
| VASP | r2scan+rvv10 | 500 | V4S16 | 20.773 | 6 | −201.11683 |  | 0.0225 |
| VASP | r2scan+rvv10 (spin) | 500 | V8S32 | 20.773 | 4 | −402.70774 |  | 0.9746 |
| VASP | r2scan+rvv10 (spin) | 600 | V4S16 | 21.011 | 6 | −201.71586 | −0.011 | 0.0105 |
| VASP | r2scan+rvv10 (spin) | 600 | V4S16 | 21.011 | 18 | −201.71819 | 0.081 | 0.0106 |
| VASP | r2scan+rvv10 (spin) | 500 | V4S16 | 21.011 | 22 | −200.67121 |  | 0.1021 |
| VASP | r2scan+rvv10 (spin) | 500 | V4S16 | 21.011 | 22 | −201.36353 |  | 0.8066 |
| VASP | r2scan+rvv10 (spin) | 500 | V4S16 | 21.011 | 22 | −201.62457 |  | 0.0149 |
| VASP | r2scan+rvv10 (spin) | 500 | V4S16 | 21.011 | 22 | −201.24584 |  | 1.0389 |
| VASP | r2scan+rvv10 (spin) | 500 | V8S32 | 21.011 | 17 | −403.25393 |  | 0.0185 |
| VASP | r2scan+rvv10 (spin) | 500 | V4S16 | 21.011 | 27 | −200.68055 |  | 0.0830 |
| VASP | r2scan+rvv10 (spin) | 600 | V4S16 | 21.025 | 6 | −201.50411 | −0.007 | 0.0072 |
| VASP | r2scan+rvv10 (spin) | 600 | V4S16 | 21.025 | 18 | −201.50602 | 0.062 | 0.0059 |
| VASP | r2scan+rvv10 (spin) | 500 | Ca4S4O16 | 11.866 | 10 | −228.58282 |  | 0.1379 |
| VASP | r2scan+rvv10 | 600 | Ca4S4O16 | 11.641 | 6 | −228.72902 | 0.056 | 0.0094 |
| VASP | r2scan+rvv10 | 600 | Ca4S4O16 | 11.641 | 26 | −228.72916 | −0.042 | 0.0096 |
| VASP | r2scan+rvv10 (spin) | 500 | V2O4 | 9.792 | 20 | −70.80802 |  | 0.0071 |
| VASP | r2scan+rvv10 (spin) | 600 | V2O4 | 9.671 | 35 | −70.82908 | −0.099 | 0.0090 |
| VASP | r2scan+rvv10 | 500 | V2O4 | 9.671 | 52 | −70.32612 |  | 0.0050 |
| VASP | r2scan+rvv10 (spin) | 500 | V2O4 | 9.671 | 52 | −70.78714 |  | 0.0174 |
| VASP | r2scan+rvv10 (spin) | 500 | V2O4 | 9.671 | 52 | −70.46719 |  | 0.0710 |
| VASP | r2scan+rvv10 (spin) | 500 | V4O8 | 9.671 | 30 | −141.09728 |  | 0.4043 |
| VASP | r2scan+rvv10 (spin) | 500 | V2O4 | 9.671 | 54 | −70.79001 |  | 0.0583 |
| VASP | r2scan+rvv10 (spin) | 500 | V4O8 | 9.671 | 40 | −141.23201 |  | 0.0449 |
| VASP | r2scan+rvv10 (spin) | 500 | V4O8 | 9.671 | 27 | −141.10812 |  | 0.3626 |
| VASP | r2scan+rvv10 (spin) | 500 | V2O4 | 9.671 | 54 | −70.79463 |  | 0.0489 |
| VASP | r2scan+rvv10 (spin) | 600 | V2O4 | 9.671 | 141 | −70.83120 | −0.152 | 0.0787 |
| VASP | r2scan+rvv10 (spin) | 500 | V2O4 | 9.738 | 25 | −70.80844 |  | 0.0448 |
| VASP | r2scan+rvv10 (spin) | 600 | V2O4 | 9.658 | 46 | −70.82906 | 0.191 | 0.0169 |
| VASP | r2scan+rvv10 | 500 | V2O4 | 9.658 | 70 | −70.33059 |  | 0.1459 |
| VASP | r2scan+rvv10 (spin) | 500 | V2O4 | 9.658 | 70 | −70.79242 |  | 0.0376 |
| VASP | r2scan+rvv10 (spin) | 500 | V2O4 | 9.658 | 70 | −70.51823 |  | 0.0514 |
| VASP | r2scan+rvv10 (spin) | 500 | V4O8 | 9.658 | 40 | −141.09344 |  | 0.5473 |
| VASP | r2scan+rvv10 (spin) | 500 | V4O8 | 9.658 | 35 | −141.24414 |  | 0.0793 |
| VASP | r2scan+rvv10 (spin) | 500 | V4O8 | 9.658 | 35 | −141.10622 |  | 0.3351 |
| VASP | r2scan+rvv10 (spin) | 600 | V4O8 | 9.715 | 26 | −141.38654 | 0.005 | 0.0102 |
| VASP | r2scan+rvv10 (spin) | 600 | V2O4 | 9.658 | 216 | −70.83079 | 0.137 | 0.0512 |
| VASP | r2scan+rvv10 (spin) | 600 | V4O8 | 9.715 | 65 | −141.38603 | −0.020 | 0.0108 |
